# Excerpts of the magnetic runs: V2CrGeF20 (part 1 of 5)

The nominal charges in V2CrGeF20 are V +5, Cr +6, Ge +4 and F -1.

Starting structure, polymorph S339, as r²SCAN+rVV10 relaxed it
atoms  volume (Å³ an atom)
48     13.942

Our DFT code, linear response in r²SCAN+U, polymorph S339, in a first state, with U in = Cr 4.0 eV, cell repeated 2×1×1
Crystal: 96 atoms, lattice volume = 1338.443 Å³
Cr (atom 44 and its equivalents): n₀ = 3.8612, χ₀ = -0.4610 eV⁻¹, χ = -0.1316 eV⁻¹, U = 5.430 eV
Cr (atom 45 and its equivalents): n₀ = 3.8616, χ₀ = -0.4636 eV⁻¹, χ = -0.1316 eV⁻¹, U = 5.439 eV

Our DFT code, linear response in r²SCAN+U, polymorph S339, in the lowest state of the search below, with U in = Cr 5.43 eV, cell repeated 2×1×1
Crystal: 96 atoms, lattice volume = 1338.443 Å³
Cr (atom 44 and its equivalents): n₀ = 3.8293, χ₀ = -0.4515 eV⁻¹, χ = -0.1301 eV⁻¹, U = 5.471 eV
Cr (atom 45 and its equivalents): n₀ = 3.8296, χ₀ = -0.4540 eV⁻¹, χ = -0.1302 eV⁻¹, U = 5.477 eV

U by element, polymorph S339. The U used comes from the state before the last search, as the mean over that element's sites, and the last column is how far it moves when recalculated in that search's lowest state
element  U used (eV)  from             change (eV)
Cr       5.43         linear response  0.04

Occupation-matrix control in r²SCAN+U, polymorph S339, Cr with 1 electrons: 5 of 5 starts converged (the shell has 5 high-spin fillings), and the lowest 5 are listed
start            above lowest (eV an ion)  gap (eV)  moments (μB)
↑ xy, ↓ none     0.0000                    1.51      F |m| 0.00 to 0.12 Cr +1.01,+1.02
↑ z2, ↓ none     0.0000                    1.50      F |m| 0.00 to 0.12 Cr +1.02,+1.02
↑ yz, ↓ none     0.3669                    1.13      Cr +1.02,+1.02
↑ xz, ↓ none     0.3669                    1.13      Cr +1.02,+1.02
↑ x2-y2, ↓ none  0.3669                    1.13      Cr +1.01,+1.02

Our DFT code, U-ramping in r²SCAN+U, polymorph S339 (some columns)
ramp step   1: up U = 0.0000 eV  F+E_penalty+E_count = -59437.59356700 eV  (n_scf = 26, accepted)
ramp step   2: up U = 0.2500 eV  F+E_penalty+E_count = -59437.09026931 eV  (n_scf = 11, accepted)
ramp step   3: up U = 0.5000 eV  F+E_penalty+E_count = -59436.58781288 eV  (n_scf = 11, accepted)
ramp step   4: up U = 1.0000 eV  F+E_penalty+E_count = -59435.58546271 eV  (n_scf = 12, accepted)
ramp step   5: up U = 1.5000 eV  F+E_penalty+E_count = -59434.58661664 eV  (n_scf = 12, accepted)
ramp step   6: up U = 2.2500 eV  F+E_penalty+E_count = -59433.09521900 eV  (n_scf = 15, accepted)
ramp step   7: up U = 3.0000 eV  F+E_penalty+E_count = -59431.61260786 eV  (n_scf = 16, accepted)
ramp step   8: up U = 3.7500 eV  F+E_penalty+E_count = -59430.13957599 eV  (n_scf = 16, accepted)
ramp step   9: up U = 4.5000 eV  F+E_penalty+E_count = -59428.67717835 eV  (n_scf = 18, accepted)
ramp step  10: up U = 5.2500 eV  F+E_penalty+E_count = -59427.22684135 eV  (n_scf = 19, accepted)
ramp step  11: up U = 5.4300 eV  F+E_penalty+E_count = -59426.88075971 eV  (n_scf = 13, accepted)

The routes to the ground state at that U, polymorph S339. Each is named for its start, which the run is free to leave. The fillings tried have the nominal charge's count of electrons, or one within an electron of it. Where none of them beat the state that the search began with, an element's lowest filling is that state's
route                          E (eV)        gap (eV)  moments (μB)
lowest of all                  -59426.88076  1.506     F |m| 0.00 to 0.12 Cr +1.01,+1.03
each element's lowest filling  -59426.88075  1.506     F |m| 0.00 to 0.12 Cr +1.01,+1.03
Our code's search              -59426.52631  1.317     F |m| 0.00 to 0.12 Cr +1.02,-1.02
U-ramping                      -59426.88076  1.506     F |m| 0.00 to 0.12 Cr +1.01,+1.03

The state that goes on, after relaxation of the cell and atoms in r²SCAN+U+D4, polymorph S339
state      atoms  volume (Å³ an atom)  space group  E (eV)        gap (eV)  moments (μB)
filling 1  48     14.503               P1           -59428.81336  1.398     F |m| 0.00 to 0.12 Cr +1.04,+1.05

The primitive cell to which the supercells and wavevectors below refer, and its spins, polymorph S339
a =   5.2643   0.0009   0.0338  (Å; length 5.264)
b =   2.4982   9.0379   0.0597  (Å; length 9.377)
c =   1.2113   4.3399  14.6606  (Å; length 15.337)
element  fractional position   moment (μB)
Cr       0.5582 0.0662 0.9288  +1.04
Cr       0.8497 0.4767 0.0206  +1.05

Collinear spin orders in r²SCAN+U, polymorph S339: the lowest 14 of 19, each against parallel spins in its own supercell (rows of the matrix on the primitive cell)
supercell    spins  above parallel (meV a primitive cell)  gap (eV)
101/011/002  uudd   -0.086                                 1.41
110/020/001  uddu   -0.086                                 1.41
101/010/002  uddu   -0.076                                 1.41
200/010/001  uudd   -0.076                                 1.41
100/010/002  uddu   -0.001                                 1.40
101/011/002  uuud   0.260                                  1.40
101/010/002  uuud   0.261                                  1.40
101/010/002  uudd   0.342                                  1.43
200/010/001  uddu   0.342                                  1.43
101/011/002  uddu   0.351                                  1.43
110/020/001  uudd   0.352                                  1.43
100/020/001  uudd   0.446                                  1.42
100/011/002  uddu   0.447                                  1.42
100/011/002  uuud   0.449                                  1.41

The order that is called the lowest from here on, polymorph S339
uudd in 101/011/002

Heisenberg fit, E = −Σ J s·s′ over pairs of unit spins within 13.57 Å, polymorph S339: 19 orders, rms energy 0.427 meV, rms miss of an order that is left out 0.012 meV
pair   distance (Å)  pairs a cell  J (meV)         error (meV)
Cr–Cr  5.04–5.04     1             0.115           0.018
Cr–Cr  5.09–5.11     2             0.153           0.015
Cr–Cr  5.26–5.26     2             -0.080          0.001
Cr–Cr  7.20–7.20     1             0.003           0.069
Cr–Cr  7.46–7.46     1             not determined
Cr–Cr  8.96–8.96     1             not determined
Cr–Cr  9.05–9.05     1             not determined
Cr–Cr  9.38–9.38     2             not determined
Cr–Cr  9.45–9.45     2             not determined
Cr–Cr  10.53–10.53   2             not determined
Cr–Cr  11.54–11.54   1             not determined
Cr–Cr  11.86–11.86   1             not determined
Cr–Cr  11.91–11.92   2             not determined
Cr–Cr  12.09–12.09   2             not determined
Cr–Cr  13.22–13.22   1             not determined
Cr–Cr  13.36–13.36   1             -0.001          0.003

Our DFT code, HSE06, polymorph S339, the lowest order, run in supercell 101/011/002
Crystal: 96 atoms, lattice volume = 1392.262 Å³
Magnetization: 0.0000 μB (388.0000 up, 388.0000 down)
Absolute magnetization: 5.4270 μB (∫|ρ↑−ρ↓|, with the PAW one-centre terms)
E sigma→0 (E₀):  -118631.529136 eV

Our DFT code, HSE06, polymorph S339, a rival (uu in 100/010/001), run in supercell 101/011/002
Crystal: 96 atoms, lattice volume = 1392.262 Å³
Magnetization: 4.0000 μB (390.0000 up, 386.0000 down)
Absolute magnetization: 5.4374 μB (∫|ρ↑−ρ↓|, with the PAW one-centre terms)
E sigma→0 (E₀):  -118631.528260 eV

That rival above the lowest order, polymorph S339. It is the closest among the orders that fit one supercell with the lowest, kept their moments before the hybrid and differ from it in the fitted pairs' alignments. The hybrid's difference is rounded to a hundredth of a meV
functional  meV a primitive cell
r²SCAN+U    0.086
HSE06       0.440
other orders that lie below that rival in r²SCAN+U and weren't run in HSE06: 4, the nearest within 0.000 meV of the lowest

Classical Monte Carlo on the fitted couplings, without anisotropy, polymorph S339. Those that aren't determined keep the damped fit's own values. The order parameter m is the root of the spins' share in their strongest wavevector, and the other columns are the largest cell's. χ is from the net moment's mean square with nothing subtracted, so in a cell with a net moment it grows with the cell
T (K)  m, 480 spins  m, 1344 spins  m, 4224 spins  C (k_B a spin)  χ (μB/T a spin)  net moment / saturation  wavevector
0.134  0.637         0.710          0.860          1.17            0.219            0.005                    0.409 0.167 0.75
0.178  0.638         0.619          0.673          1.05            0.225            0.006                    0.409 0.167 0.75
0.237  0.582         0.608          0.678          1.17            0.224            0.007                    0.409 0.167 0.75
0.314  0.557         0.495          0.490          1.20            0.235            0.008                    0.409 0.167 0.625
0.417  0.511         0.490          0.457          1.18            0.292            0.010                    0.409 0.167 0.625
0.553  0.428         0.340          0.265          1.60            0.326            0.012                    0.409 0.167 0.625
0.734  0.316         0.204          0.126          1.22            0.368            0.015                    0.409 0.167 0
0.974  0.222         0.147          0.089          0.82            0.345            0.017                    0.409 0.167 0.625
1.29   0.183         0.118          0.072          0.59            0.301            0.018                    0.409 0.167 0.375

Peaks in that Monte Carlo, polymorph S339
spins  peak of m's variance (K)  maximum of smoothed C (K)  its height (k_B a spin)
480    0.13                      0.553                      1.46
1344   0.16                      0.594                      1.77
4224   0.44                      0.515                      1.66
peak of m's variance for 8 sets of couplings drawn from the fit's errors, each cooled through half as many temperatures, 480 spins (K): 0.38, 0.42, 0.19, 0.32, 0.45, 0.11, 0.29, 0.21
their standard deviation (K): 0.12
m at the lowest temperature (0.0536 K), from the smallest cell to the largest: 0.900, 0.872, 0.807
the largest cell's strongest wavevector at the 30 temperatures below the peak: 0.409 0.167 0.75 at 25; 0.409 0.167 0.625 at 5
its highest m there: 0.860

The lowest order after its own relaxation in r²SCAN+U+D4, polymorph S339. A supercell has its own k-mesh, so this energy doesn't compare with the primitive cell's
state         atoms  volume (Å³ an atom)  space group  E (eV)         gap (eV)  moments (μB)
lowest order  96     14.503               P1           -118857.62867  1.41      F |m| 0.00 to 0.12 Cr +1.04,+1.05,-1.04,-1.05


Our DFT code, the lowest of the runs with spin–orbit coupling, polymorph S339. Fully relativistic potentials give this energy a zero of its own.
  R²SCAN+U gives a shell that isn't half full too little orbital moment, in an f shell by several times, so its orbital and total
  moments here are unreliable
Magnetization: |M| = 0.0000 μB,  M = (+0.0000, +0.0000, +0.0000) μB
E sigma→0 (E₀):  -118828.544072 eV
--- Hubbard shell moments (per corrected site; Tr N in electrons; μ in μ_B) ---
  shell 0 (Cr): Tr N=3.8246  μ_S=(+0.1913, +0.2893, -1.2201)  μ_L=(-0.0044, -0.0101, +0.0266)  μ=(+0.1869, +0.2792, -1.1935)
  shell 1 (Cr): Tr N=3.8249  μ_S=(+0.1926, +0.2911, -1.2287)  μ_L=(-0.0056, -0.0029, +0.0293)  μ=(+0.1870, +0.2882, -1.1995)
  shell 2 (Cr): Tr N=3.8246  μ_S=(-0.1913, -0.2893, +1.2201)  μ_L=(+0.0044, +0.0101, -0.0266)  μ=(-0.1869, -0.2792, +1.1935)
  shell 3 (Cr): Tr N=3.8249  μ_S=(-0.1926, -0.2911, +1.2287)  μ_L=(+0.0056, +0.0029, -0.0293)  μ=(-0.1870, -0.2882, +1.1995)



Our DFT code, high-frequency dielectric tensor by linear response in HSE06, polymorph S339, and the hybrid's share of exact exchange
  2.231    0.007    0.003
  0.007    2.150   -0.011
  0.003   -0.011    2.130
3 / trace = 3 / 6.511 = 0.461

On the structure relaxed in r2SCAN+EpsX+D4, polymorph S339 (96 atoms, P1, 14.323 Å³ an atom). The gaps are between the points of a coarse k-mesh, and so are upper limits
method and order                E (eV)         gap (eV)  net moment (μB)  moments (μB)
r2SCAN+EpsX+D4, lowest order    -118753.48142  7.138     0.0              Cr +0.85,+0.85,-0.85,-0.85
r2SCAN+EpsX+D4, parallel spins  -118753.48099  7.12      4.0              Cr +0.85,+0.85,+0.85,+0.85
HSE06+D4, lowest order          -118637.9905   3.313     0.0              Cr +0.79,+0.79,-0.79,-0.79

The lowest order's own cell after that relaxation, and its moments over 0.3 μB, polymorph S339
a =  -2.7707   8.9509   0.0374  (Å; length 9.370)
b = -10.4850   0.0169  -0.0842  (Å; length 10.485)
c =  -1.2505  -4.6227  14.6177  (Å; length 15.382)
element  fractional position   moment (μB)
Cr       0.9972 0.7157 0.9320  +0.85
Cr       0.4928 0.8229 0.0179  +0.85
Cr       0.9973 0.2157 0.9320  -0.85
Cr       0.4928 0.3229 0.0179  -0.85

Starting structure, polymorph S488, as r²SCAN+rVV10 relaxed it
atoms  volume (Å³ an atom)
48     13.239

Our DFT code, linear response in r²SCAN+U, polymorph S488, in a first state, with U in = Cr 4.0 eV, cell repeated 2×1×1
Crystal: 96 atoms, lattice volume = 1270.932 Å³
Cr (atom 44 and its equivalents): n₀ = 3.8517, χ₀ = -0.3177 eV⁻¹, χ = -0.1284 eV⁻¹, U = 4.637 eV
Cr (atom 45 and its equivalents): n₀ = 3.8523, χ₀ = -0.3177 eV⁻¹, χ = -0.1284 eV⁻¹, U = 4.642 eV

Our DFT code, linear response in r²SCAN+U, polymorph S488, in the lowest state of the search below, with U in = Cr 4.64 eV, cell repeated 2×1×1
Crystal: 96 atoms, lattice volume = 1270.932 Å³
Cr (atom 44 and its equivalents): n₀ = 3.8345, χ₀ = -0.3132 eV⁻¹, χ = -0.1274 eV⁻¹, U = 4.658 eV
Cr (atom 45 and its equivalents): n₀ = 3.8350, χ₀ = -0.3132 eV⁻¹, χ = -0.1273 eV⁻¹, U = 4.663 eV

U by element, polymorph S488. The U used comes from the state before the last search, as the mean over that element's sites, and the last column is how far it moves when recalculated in that search's lowest state
element  U used (eV)  from             change (eV)
Cr       4.64         linear response  0.02

Occupation-matrix control in r²SCAN+U, polymorph S488, Cr with 0 electrons: 1 of 1 starts converged (the shell has 1 high-spin filling), and the lowest 1 are listed. Heights are counted from the state that the search began with, which lies below them all
start           above lowest (eV an ion)  gap (eV)  moments (μB)
↑ none, ↓ none  2.0448                    1.21      Cr +0.00,+0.00

Our DFT code, U-ramping in r²SCAN+U, polymorph S488 (some columns)
ramp step   1: up U = 0.0000 eV  F+E_penalty+E_count = -59435.87814829 eV  (n_scf = 25, accepted)
ramp step   2: up U = 0.2500 eV  F+E_penalty+E_count = -59435.48868514 eV  (n_scf = 11, accepted)
ramp step   3: up U = 0.5000 eV  F+E_penalty+E_count = -59435.10095732 eV  (n_scf = 11, accepted)
ramp step   4: up U = 1.0000 eV  F+E_penalty+E_count = -59434.33043568 eV  (n_scf = 14, accepted)
ramp step   5: up U = 1.5000 eV  F+E_penalty+E_count = -59433.56619544 eV  (n_scf = 14, accepted)
ramp step   6: up U = 2.2500 eV  F+E_penalty+E_count = -59432.43116311 eV  (n_scf = 15, accepted)
ramp step   7: up U = 3.0000 eV  F+E_penalty+E_count = -59431.30943401 eV  (n_scf = 16, accepted)
ramp step   8: up U = 3.7500 eV  F+E_penalty+E_count = -59430.20090410 eV  (n_scf = 16, accepted)
ramp step   9: up U = 4.5000 eV  F+E_penalty+E_count = -59429.10560505 eV  (n_scf = 16, accepted)
ramp step  10: up U = 4.6400 eV  F+E_penalty+E_count = -59428.90262242 eV  (n_scf = 12, accepted)

The routes to the ground state at that U, polymorph S488. Each is named for its start, which the run is free to leave. The fillings tried have the nominal charge's count of electrons, or one within an electron of it. Where none of them beat the state that the search began with, an element's lowest filling is that state's
route                          E (eV)        gap (eV)  moments (μB)
lowest of all                  -59428.90262  2.25      Cr +1.64,+1.63
each element's lowest filling  -59428.90262  2.249     Cr +1.64,+1.63
Our code's search              -59428.90262  2.25      Cr +1.64,+1.63
U-ramping                      -59428.90262  2.25      Cr +1.64,+1.63

The state that goes on, after relaxation of the cell and atoms in r²SCAN+U+D4, polymorph S488
state      atoms  volume (Å³ an atom)  space group  E (eV)        gap (eV)  moments (μB)
filling 1  48     13.707               P1           -59430.93866  2.201     Cr +1.66,+1.65

The primitive cell to which the supercells and wavevectors below refer, and its spins, polymorph S488
a =   5.0301  -0.0010   0.0078  (Å; length 5.030)
b =  -0.0162   5.2316   0.0209  (Å; length 5.232)
c =  -0.5278  -1.3041  24.9950  (Å; length 25.035)
element  fractional position   moment (μB)
Cr       0.0675 0.2091 0.1915  +1.66
Cr       0.5773 0.4686 0.2855  +1.65

Collinear spin orders in r²SCAN+U, polymorph S488: the lowest 9 of 9, each against parallel spins in its own supercell (rows of the matrix on the primitive cell)
supercell    spins  above parallel (meV a primitive cell)  gap (eV)
100/011/002  uudd   -0.067                                 2.31
100/011/002  uuud   3.534                                  2.19
100/010/002  uuud   3.603                                  2.17
101/011/002  uuud   3.684                                  2.21
101/010/002  uuud   3.765                                  2.19
101/011/002  uudd   3.778                                  2.29
101/010/002  uudd   3.925                                  2.23
100/011/002  uddu   7.002                                  2.25
100/010/001  ud     7.207                                  2.23

The order that is called the lowest from here on, polymorph S488
uudd in 100/011/002

Heisenberg fit, E = −Σ J s·s′ over pairs of unit spins within 13.5 Å, polymorph S488: 9 orders, rms energy 4.520 meV, rms miss of an order that is left out 0.005 meV
pair   distance (Å)  pairs a cell  J (meV)         error (meV)
Cr–Cr  3.66–3.66     2             1.784           0.037
Cr–Cr  5.03–5.03     2             0.079           0.019
Cr–Cr  5.23–5.28     4             -0.009          0.013
Cr–Cr  7.25–7.34     6             0.001           0.000
Cr–Cr  8.00–8.00     2             not determined
Cr–Cr  8.84–8.87     2             not determined
Cr–Cr  9.83–9.85     2             not determined
Cr–Cr  10.06–10.06   2             not determined
Cr–Cr  10.20–10.23   2             not determined
Cr–Cr  10.46–10.46   2             not determined
Cr–Cr  11.32–11.35   4             -0.014          0.007
Cr–Cr  11.59–11.62   4             not determined
Cr–Cr  12.12–12.21   4             not determined
Cr–Cr  12.85–12.85   2             not determined
Cr–Cr  13.38–13.41   2             not determined

Our DFT code, HSE06, polymorph S488, the lowest order, run in supercell 100/011/002
Crystal: 96 atoms, lattice volume = 1315.830 Å³
Magnetization: 0.0000 μB (388.0000 up, 388.0000 down)
Absolute magnetization: 9.1128 μB (∫|ρ↑−ρ↓|, with the PAW one-centre terms)
E sigma→0 (E₀):  -118630.391835 eV

Our DFT code, HSE06, polymorph S488, a rival (uu in 100/010/001), run in supercell 100/011/002
Crystal: 96 atoms, lattice volume = 1315.830 Å³
Magnetization: 8.0000 μB (392.0000 up, 384.0000 down)
Absolute magnetization: 9.1179 μB (∫|ρ↑−ρ↓|, with the PAW one-centre terms)
E sigma→0 (E₀):  -118630.390512 eV


Classical Monte Carlo on the fitted couplings, without anisotropy, polymorph S488. Those that aren't determined keep the damped fit's own values. The order parameter m is the root of the spins' share in their strongest wavevector, and the other columns are the largest cell's. χ is from the net moment's mean square with nothing subtracted, so in a cell with a net moment it grows with the cell
T (K)  m, 400 spins  m, 784 spins  m, 3520 spins  C (k_B a spin)  χ (μB/T a spin)  net moment / saturation  wavevector
0.426  0.814         0.666         0.675          1.00            1.59             0.016                    0 0.5 0.25
0.566  0.797         0.701         0.672          1.14            1.79             0.020                    0 0.5 0.25
0.751  0.743         0.659         0.630          1.12            1.41             0.020                    0 0.5 0.25
0.997  0.630         0.525         0.515          1.07            1.95             0.028                    0 0.5 0.25
1.32   0.577         0.571         0.434          1.06            1.93             0.032                    0 0.5 0.25
1.75   0.444         0.390         0.306          1.00            1.82             0.036                    0 0.5 0.25
2.17   0.429         0.374         0.242          0.99            2.12             0.042                    0 0.5 0.25
2.88   0.366         0.328         0.174          0.89            1.41             0.039                    0 0.45 0.5

Peaks in that Monte Carlo, polymorph S488
spins  peak of m's variance (K)  maximum of smoothed C (K)  its height (k_B a spin)
400    0.83                      1.23                       1.08
784    0.76                      0.458                      1.18
3520   1.39                      2.33                       1.19
peak of m's variance for 8 sets of couplings drawn from the fit's errors, each cooled through half as many temperatures, 400 spins (K): 0.55, 1.09, 0.89, 1.79, 1.83, 0.98, 2.66, 1.49
their standard deviation (K): 0.67
m at the lowest temperature (0.299 K), from the smallest cell to the largest: 0.752, 0.725, 0.666
the largest cell's strongest wavevector at the 22 temperatures below the peak: 0 0.5 0.25 at 19; 0 0.5 0.5 at 3
its highest m there: 0.734

The lowest order after its own relaxation in r²SCAN+U+D4, polymorph S488. A supercell has its own k-mesh, so this energy doesn't compare with the primitive cell's
state         atoms  volume (Å³ an atom)  space group  E (eV)         gap (eV)  moments (μB)
lowest order  96     13.707               P1           -118861.87837  2.314     Cr +1.65,+1.65,-1.65,-1.65


Our DFT code, the lowest of the runs with spin–orbit coupling, polymorph S488. Fully relativistic potentials give this energy a zero of its own.
  R²SCAN+U gives a shell that isn't half full too little orbital moment, in an f shell by several times, so its orbital and total
  moments here are unreliable
Magnetization: |M| = 0.0000 μB,  M = (+0.0000, -0.0000, -0.0000) μB
E sigma→0 (E₀):  -118832.587613 eV
--- Hubbard shell moments (per corrected site; Tr N in electrons; μ in μ_B) ---
  shell 0 (Cr): Tr N=3.8264  μ_S=(+0.0104, +1.4754, -1.3564)  μ_L=(+0.0014, -0.0328, +0.0299)  μ=(+0.0118, +1.4426, -1.3265)
  shell 1 (Cr): Tr N=3.8269  μ_S=(+0.0104, +1.4757, -1.3567)  μ_L=(-0.0018, -0.0326, +0.0299)  μ=(+0.0086, +1.4431, -1.3268)
  shell 2 (Cr): Tr N=3.8264  μ_S=(-0.0104, -1.4754, +1.3564)  μ_L=(-0.0014, +0.0328, -0.0299)  μ=(-0.0118, -1.4426, +1.3265)
  shell 3 (Cr): Tr N=3.8269  μ_S=(-0.0104, -1.4757, +1.3567)  μ_L=(+0.0018, +0.0326, -0.0299)  μ=(-0.0086, -1.4431, +1.3268)



Our DFT code, high-frequency dielectric tensor by linear response in HSE06, polymorph S488, and the hybrid's share of exact exchange
  2.251   -0.005   -0.017
 -0.005    2.273   -0.023
 -0.017   -0.023    2.164
3 / trace = 3 / 6.688 = 0.449

On the structure relaxed in r2SCAN+EpsX+D4, polymorph S488 (96 atoms, P1, 13.456 Å³ an atom). The gaps are between the points of a coarse k-mesh, and so are upper limits
method and order                E (eV)         gap (eV)  net moment (μB)  moments (μB)
r2SCAN+EpsX+D4, lowest order    -118760.24477  7.415     4.0              Cr +1.58,+1.58,-1.58,+1.57
r2SCAN+EpsX+D4, parallel spins  -118760.24337  7.382     8.0              Cr +1.58,+1.58,+1.58,+1.58
HSE06+D4, lowest order          -118637.403    3.29      0.0              Cr +1.52,+1.52,-1.52,-1.52
runs in which some moments turned over or changed size, to under a third, and which so ended in another state than they started in: the first row

The lowest order's own cell after that relaxation, and its moments over 0.3 μB, polymorph S488
a =  -4.9878  -0.0017   0.0003  (Å; length 4.988)
b =  -0.0265  10.3729  -0.0186  (Å; length 10.373)
c =   0.5773  -3.7493 -24.9603  (Å; length 25.247)
element  fractional position   moment (μB)
Cr       0.9368 0.0056 0.8077  +1.58
Cr       0.4258 0.0953 0.7149  +1.58
Cr       0.9368 0.5056 0.8077  -1.58
Cr       0.4258 0.5953 0.7149  -1.58

Starting structure, polymorph S639, as r²SCAN+rVV10 relaxed it
atoms  volume (Å³ an atom)
24     13.776

Our DFT code, linear response in r²SCAN+U, polymorph S639, in a first state, with U in = Cr 4.0 eV, cell repeated 2×2×1
Crystal: 96 atoms, lattice volume = 1322.542 Å³
Cr (atom 22 and its equivalents): n₀ = 3.8518, χ₀ = -0.3164 eV⁻¹, χ = -0.1284 eV⁻¹, U = 4.626 eV

Our DFT code, linear response in r²SCAN+U, polymorph S639, in the lowest state of the search below, with U in = Cr 4.63 eV, cell repeated 2×2×1
Crystal: 96 atoms, lattice volume = 1322.542 Å³
Cr (atom 22 and its equivalents): n₀ = 3.8349, χ₀ = -0.3121 eV⁻¹, χ = -0.1274 eV⁻¹, U = 4.647 eV

U by element, polymorph S639. The U used comes from the state before the last search, as the mean over that element's sites, and the last column is how far it moves when recalculated in that search's lowest state
element  U used (eV)  from             change (eV)
Cr       4.63         linear response  0.02

Occupation-matrix control in r²SCAN+U, polymorph S639, Cr with 0 electrons: 1 of 1 starts converged (the shell has 1 high-spin filling), and the lowest 1 are listed. Heights are counted from the state that the search began with, which lies below them all
start           above lowest (eV an ion)  gap (eV)  moments (μB)
↑ none, ↓ none  2.0196                    1.69      Cr +0.00

Our DFT code, U-ramping in r²SCAN+U, polymorph S639 (some columns)
ramp step   1: up U = 0.0000 eV  F+E_penalty+E_count = -29717.88819034 eV  (n_scf = 30, accepted)
ramp step   2: up U = 0.2500 eV  F+E_penalty+E_count = -29717.69349213 eV  (n_scf = 10, accepted)
ramp step   3: up U = 0.5000 eV  F+E_penalty+E_count = -29717.49960224 eV  (n_scf = 10, accepted)
ramp step   4: up U = 1.0000 eV  F+E_penalty+E_count = -29717.11416500 eV  (n_scf = 12, accepted)
ramp step   5: up U = 1.5000 eV  F+E_penalty+E_count = -29716.73175694 eV  (n_scf = 13, accepted)
ramp step   6: up U = 2.2500 eV  F+E_penalty+E_count = -29716.16367866 eV  (n_scf = 14, accepted)
ramp step   7: up U = 3.0000 eV  F+E_penalty+E_count = -29715.60215071 eV  (n_scf = 15, accepted)
ramp step   8: up U = 3.7500 eV  F+E_penalty+E_count = -29715.04715292 eV  (n_scf = 16, accepted)
ramp step   9: up U = 4.5000 eV  F+E_penalty+E_count = -29714.49871769 eV  (n_scf = 16, accepted)
ramp step  10: up U = 4.6300 eV  F+E_penalty+E_count = -29714.40432723 eV  (n_scf = 11, accepted)

The routes to the ground state at that U, polymorph S639. Each is named for its start, which the run is free to leave. The fillings tried have the nominal charge's count of electrons, or one within an electron of it. Where none of them beat the state that the search began with, an element's lowest filling is that state's
route                          E (eV)        gap (eV)  moments (μB)
lowest of all                  -29714.40433  2.359     Cr +1.63
each element's lowest filling  -29714.40432  2.352     Cr +1.63
Our code's search              -29714.40433  2.359     Cr +1.63
U-ramping                      -29714.40433  2.359     Cr +1.63

The state that goes on, after relaxation of the cell and atoms in r²SCAN+U+D4, polymorph S639
state      atoms  volume (Å³ an atom)  space group  E (eV)        gap (eV)  moments (μB)
filling 1  24     14.289               P1           -29715.39232  2.311     Cr +1.65

The primitive cell to which the supercells and wavevectors below refer, and its spins, polymorph S639
a =   5.0224  -0.0054  -0.0013  (Å; length 5.022)
b =   0.0018   5.2210  -0.0974  (Å; length 5.222)
c =   2.1645   1.3054  13.0532  (Å; length 13.296)
element  fractional position   moment (μB)
Cr       0.1084 0.7702 0.6402  +1.65

Collinear spin orders in r²SCAN+U, polymorph S639: the lowest 14 of 22, each against parallel spins in its own supercell (rows of the matrix on the primitive cell)
supercell    spins  above parallel (meV a primitive cell)  gap (eV)
100/020/001  ud     -0.055                                 2.34
100/011/002  ud     -0.055                                 2.34
100/030/001  uud    -0.037                                 2.31
100/040/001  uudd   -0.028                                 2.32
100/021/002  uudd   -0.027                                 2.32
100/010/002  ud     0.000                                  2.27
201/011/002  udud   0.006                                  2.33
101/012/004  udud   0.006                                  2.33
210/020/001  udud   0.006                                  2.33
103/011/004  uudd   0.035                                  2.32
110/030/001  uud    0.045                                  2.32
101/010/004  uudd   0.064                                  2.28
103/010/004  uudd   0.064                                  2.28
201/010/002  uudd   0.064                                  2.28

The order that is called the lowest from here on, polymorph S639
ud in 100/011/002
It lies 0.001 meV a primitive cell above ud in 100/020/001, and is taken because a near-tie goes to the earlier supercell in a fixed list, and to parallel spins.

Heisenberg fit, E = −Σ J s·s′ over pairs of unit spins within 13.54 Å, polymorph S639: 22 orders, rms energy 0.066 meV, rms miss of an order that is left out 0.000 meV
pair   distance (Å)  pairs a cell  J (meV)  error (meV)
Cr–Cr  5.02–5.02     1             0.062    0.000
Cr–Cr  5.22–5.22     1             -0.029   0.000
Cr–Cr  7.24–7.25     2             0.001    0.000
Cr–Cr  10.04–10.04   1             0.000    0.000
Cr–Cr  10.44–10.44   1             -0.000   0.000
Cr–Cr  11.32–11.32   2             -0.000   0.000
Cr–Cr  11.59–11.59   2             0.000    0.000
Cr–Cr  13.30–13.30   1             0.000    0.000
Cr–Cr  13.43–13.43   1             0.000    0.000

Our DFT code, HSE06, polymorph S639, the lowest order, run in supercell 100/011/002
Crystal: 48 atoms, lattice volume = 685.879 Å³
Magnetization: 0.0000 μB (194.0000 up, 194.0000 down)
Absolute magnetization: 4.5944 μB (∫|ρ↑−ρ↓|, with the PAW one-centre terms)
E sigma→0 (E₀):  -59315.224126 eV

Our DFT code, HSE06, polymorph S639, a rival (uu in 100/011/002), run in supercell 100/011/002
Crystal: 48 atoms, lattice volume = 685.879 Å³
Magnetization: 4.0000 μB (196.0000 up, 192.0000 down)
Absolute magnetization: 4.5956 μB (∫|ρ↑−ρ↓|, with the PAW one-centre terms)
E sigma→0 (E₀):  -59315.223892 eV

That rival above the lowest order, polymorph S639. It is the closest among the orders that fit one supercell with the lowest, kept their moments before the hybrid and differ from it in the fitted pairs' alignments. The hybrid's difference is rounded to a hundredth of a meV
functional  meV a primitive cell
r²SCAN+U    0.055
HSE06       0.120
other orders that lie below that rival in r²SCAN+U and weren't run in HSE06: 4, the nearest within 0.001 meV of the lowest

No Monte Carlo for polymorph S639, as the fit doesn't determine the couplings: the orders' rms energy is under a tenth of a meV
range of the orders' energies, a spin, over k_B (K): 2.12

The lowest order after its own relaxation in r²SCAN+U+D4, polymorph S639. A supercell has its own k-mesh, so this energy doesn't compare with the primitive cell's
state         atoms  volume (Å³ an atom)  space group  E (eV)       gap (eV)  moments (μB)
lowest order  48     14.289               P1           -59430.7846  2.347     Cr +1.65,-1.65

